# More states and competing phases in DFT: In3Ag3N4O16

DFT here is VASP in r²SCAN+rVV10.

S13, as DFT relaxed it:
P1; a 5.869, b 10.544, c 11.720, α 69.7, β 75.8, γ 89.9
In 0.637 0.619 0.770
In 0.708 0.299 0.836
In 0.266 0.133 0.762
In 0.642 0.929 0.856
In 0.154 0.848 0.731
In 0.201 0.485 0.734
Ag 0.810 0.879 0.314
Ag 0.924 0.218 0.587
Ag 0.387 0.057 0.107
Ag 0.177 0.493 0.281
Ag 0.717 0.015 0.527
Ag 0.898 0.561 0.998
N 0.490 0.357 0.484
N 0.573 0.756 0.149
N 0.131 0.776 0.072
N 0.002 0.642 0.498
N 0.258 0.934 0.438
N 0.358 0.390 0.041
N 0.915 0.123 0.055
N 0.816 0.264 0.301
O 0.865 0.476 0.852
O 0.531 0.261 0.581
O 0.519 0.118 0.865
O 0.546 0.749 0.258
O 0.304 0.340 0.455
O 0.345 0.308 0.983
O 0.635 0.454 0.425
O 0.518 0.660 0.121
O 0.552 0.452 0.718
O 0.065 0.298 0.737
O 0.009 0.664 0.120
O 0.132 0.554 0.542
O 0.152 0.842 0.138
O 0.984 0.665 0.390
O 0.014 0.077 0.974
O 0.894 0.709 0.563
O 0.984 0.020 0.751
O 0.443 0.883 0.456
O 0.319 0.679 0.725
O 0.372 0.516 0.978
O 0.117 0.958 0.530
O 0.662 0.871 0.059
O 0.201 0.961 0.338
O 0.352 0.346 0.152
O 0.454 0.970 0.715
O 0.795 0.761 0.818
O 0.970 0.094 0.157
O 0.967 0.260 0.364
O 0.749 0.200 0.038
O 0.830 0.362 0.203
O 0.235 0.821 0.954
O 0.656 0.168 0.341
In has 5 or 6 O at 2.04–2.47 Å; Ag has 4 to 7 O at 2.23–2.68 Å; N has 3 O at 1.21–1.31 Å.

The relaxation of S13 on the coarser k-mesh, printed by the script:
step   energy/eV  volume/Å³  force/(eV/Å)  pressure/GPa  cycles
   1   -539.1905    689.409        0.3787         0.745      10
   2   -539.1832    677.338        0.3858         1.421      12
   3  -539.25442    685.009        0.1835         0.374      13
   4  -539.27561    680.735        0.2541        -0.198      14
   5  -539.28372    679.589        0.1612        -0.259      13
   6  -539.28875    679.942        0.1548        -0.065      14
   7   -539.2909    680.636        0.1653        -0.045      14
   8  -539.29987    679.829        0.2731        -0.191      13
   9  -539.29744    678.211        0.2462         -0.21      13
  10  -539.30652    678.589        0.1352        -0.117      14
  11  -539.30826     677.57         0.237        -0.131      14
  12  -539.31082    677.634        0.2103        -0.124      14
  13  -539.30309    675.987        0.4152        -0.205      14
  14  -539.31042    675.852        0.3246        -0.135      12
  15  -539.30562    675.875        0.3556        -0.197      14
  16   -539.3129    675.887        0.4649        -0.141      12
  17  -539.31152    676.581        0.4375        -0.049      14
  18  -539.31624    675.061        0.5458        -0.249      14
  19  -539.31726    675.734        0.2894        -0.018      12
  20  -539.32276    675.396        0.2585        -0.152      12
  21  -539.32118    674.838        0.4113        -0.331      12
  22  -539.32639    673.603        0.1066        -0.076      12
  23  -539.32709    672.851        0.2773        -0.218      12
  24  -539.32991    673.128        0.1196        -0.128      13
  25  -539.33065    673.182        0.2131        -0.254      12
  26  -539.32755    670.869        0.2725        -0.153      13
  27  -539.33287    671.674        0.2457        -0.019      12
  28  -539.33417    670.223        0.3004        -0.226      12
  29   -539.3367    671.041        0.1266        -0.082      12
  30  -539.33748    670.972         0.244        -0.279      12
  31  -539.33918    669.877        0.2448          -0.2      11
  32  -539.33926    669.409        0.2752         -0.22      14
  33  -539.34197    669.319        0.2478         -0.25      15
  34  -539.33911    669.255        0.3275         0.012      12
  35  -539.34228    667.462        0.3114        -0.126      12
  36  -539.34116    668.341        0.3366          0.07      12
  37  -539.34328    668.319         0.162        -0.119      12
  38  -539.34374    668.241        0.1963        -0.127      12
  39  -539.34524    666.804        0.1644        -0.094      11
  40  -539.34639    665.287        0.2589        -0.098      13
  41  -539.34857    665.391         0.135        -0.055      13
  42  -539.36943    665.391        0.1379        -0.009      10
  43  -539.32833    652.517        0.1938         0.736      13
  44  -539.37167    665.379        0.1622         -0.13      13
  45  -539.37447    665.678        0.1218        -0.193      12
  46  -539.37489    664.092        0.0583        -0.101      13
  47  -539.37823      664.3        0.0669         -0.16      13
  48  -539.38009    662.498        0.1779        -0.075      13
  49  -539.37995    663.681        0.0508         -0.15      13
  50  -539.37973    662.286        0.2286        -0.143      12
  51  -539.38115    662.688        0.0519        -0.043      14
  52   -539.3807    662.928        0.2083        -0.224      13
  53  -539.38269    662.801        0.1274        -0.665      18
  54  -539.32907    660.929         1.331        -0.595      16
  55  -539.38297    662.193        0.1354        -0.168      15
  56  -539.38441    661.931        0.2637        -0.313      13
  57   -539.3869    661.879        0.1648        -0.226      15
  58  -539.38798    662.051        0.0569        -0.263      13
  59  -539.39167    661.682        0.0723        -0.333      13
  60  -539.39682    660.594        0.2463        -0.526      15
  61  -539.38092    660.594        0.2474        -0.553      10
  62  -539.35645    647.991        0.3222         0.173      12
  63  -539.38795    654.542        0.1529         0.091      13
  64  -539.39274    653.605         0.141         0.198      12
  65  -539.39687    656.164        0.2734        -0.274      12
  66  -539.40001    655.723        0.1651        -0.247      12
  67  -539.40211    654.336        0.3741        -0.041      13
  68  -539.40659    655.097        0.1065        -0.047      12
  69  -539.40845     655.62        0.2542        -0.175      12
  70  -539.41265    655.387        0.2357        -0.134      12
  71  -539.41113    655.929        0.1873        -0.089      12
  72  -539.41355    655.771        0.4876        -0.192      12
  73  -539.40894    656.234         0.426         0.062      12
  74   -539.4167    656.024        0.4388        -0.132      12
  75  -539.41619    656.746        0.2268        -0.054      15
  76  -539.41959    656.032        0.1353        -0.034      14
  77  -539.42104    656.747        0.1976        -0.139      12
  78  -539.42231    656.413        0.0984        -0.073      13
  79  -539.42315    656.249        0.1322         -0.07      14
  80  -539.42353    656.485        0.0587        -0.059      13
  81  -539.42269    657.161        0.1355        -0.222      12
  82  -539.42393    656.729        0.0633        -0.131      13
  83  -539.42403    656.288        0.1007        -0.075      15
  84  -539.42474    656.374        0.0673         0.262      13
  85  -539.42062    657.946        0.2919        -0.266      13
  86  -539.42485    656.847        0.0462        -0.093      12
  87  -539.41324     657.47        0.6487        -0.282      14
  88  -539.42298    656.835        0.3125        -0.045      13
  89  -539.42511    656.906        0.1038        -0.114      11
  90  -539.42546    656.686        0.0703        -0.123      13
  91   -539.4257    656.484        0.0403        -0.048      14
  92  -539.42575    656.646        0.0452        -0.125      14
  93  -539.42606    656.618         0.016        -0.098      14

VASP's OSZICAR for S13, on the final 4×3×2 k-mesh:
       N       E                     dE             d eps       ncg     rms          rms(c)
DAV:   1    -0.539497121550E+03   -0.53950E+03   -0.99392E+00 13730   0.241E+01    0.469E+00
DAV:   2    -0.539424390304E+03    0.72731E-01   -0.92703E-01 14970   0.932E+00    0.337E+00
DAV:   3    -0.539438700707E+03   -0.14310E-01   -0.25444E-01 15030   0.410E+00    0.226E+00
DAV:   4    -0.539443124718E+03   -0.44240E-02   -0.60438E-02 14560   0.249E+00    0.357E-01
DAV:   5    -0.539442046346E+03    0.10784E-02   -0.14260E-02 14110   0.126E+00    0.176E-01
DAV:   6    -0.539442411248E+03   -0.36490E-03   -0.34402E-03 15120   0.495E-01    0.210E-01
DAV:   7    -0.539442452190E+03   -0.40943E-04   -0.76704E-04 14280   0.224E-01    0.961E-02
DAV:   8    -0.539442438490E+03    0.13701E-04   -0.22287E-04 10890   0.145E-01    0.227E-02
DAV:   9    -0.539442449688E+03   -0.11198E-04   -0.49914E-05  7350   0.930E-02
   1 F= -.53944245E+03 E0= -.53944245E+03  d E =-.142449E-15

S14, as DFT relaxed it:
P1; a 5.897, b 10.570, c 12.164, α 64.8, β 79.4, γ 87.8
In 0.670 0.627 0.767
In 0.753 0.305 0.806
In 0.286 0.146 0.733
In 0.669 0.931 0.856
In 0.172 0.843 0.756
In 0.229 0.482 0.749
Ag 0.740 0.918 0.356
Ag 0.620 0.580 0.466
Ag 0.321 0.062 0.043
Ag 0.250 0.436 0.241
Ag 0.743 0.050 0.540
Ag 0.899 0.546 0.002
N 0.405 0.327 0.485
N 0.640 0.756 0.149
N 0.191 0.756 0.064
N 0.037 0.678 0.508
N 0.240 0.949 0.472
N 0.358 0.381 0.017
N 0.820 0.110 0.089
N 0.751 0.272 0.292
O 0.889 0.466 0.848
O 0.537 0.301 0.564
O 0.541 0.133 0.842
O 0.630 0.757 0.252
O 0.234 0.249 0.511
O 0.379 0.339 0.931
O 0.453 0.434 0.385
O 0.590 0.652 0.136
O 0.592 0.485 0.685
O 0.100 0.316 0.724
O 0.077 0.642 0.107
O 0.196 0.597 0.544
O 0.196 0.820 0.127
O 0.989 0.705 0.405
O 0.910 0.161 0.975
O 0.926 0.732 0.576
O 0.008 0.006 0.789
O 0.416 0.880 0.500
O 0.324 0.664 0.763
O 0.458 0.494 0.995
O 0.112 0.973 0.559
O 0.708 0.872 0.053
O 0.185 0.989 0.371
O 0.237 0.310 0.118
O 0.474 0.976 0.713
O 0.818 0.758 0.824
O 0.952 0.047 0.165
O 0.911 0.287 0.341
O 0.614 0.120 0.126
O 0.723 0.355 0.187
O 0.302 0.804 0.952
O 0.609 0.168 0.353
In has 5 or 6 O at 2.04–2.41 Å; Ag has 3 to 6 O at 2.24–2.74 Å; N has 3 O at 1.22–1.29 Å.

The relaxation of S14 on the coarser k-mesh, printed by the script:
step   energy/eV  volume/Å³  force/(eV/Å)  pressure/GPa  cycles
   1  -539.21026    683.333        0.4021         0.716      10
   2  -539.21155     670.82          0.38         1.486      12
   3  -539.25665    674.758        0.3512         0.112      14
   4  -539.27161    678.356        0.2265         -0.63      15
   5  -539.29328    678.086        0.1524         -0.47      15
   6  -539.28304    673.625        0.2139         0.376      13
   7  -539.30481    673.185        0.1205         0.248      14
   8  -539.30011    675.032        0.1799         -0.08      14
   9  -539.31036    675.489        0.1055        -0.169      13
  10  -539.30837    675.357        0.1867        -0.237      13
  11  -539.31362     674.39        0.0806        -0.019      13
  12  -539.31047    673.769        0.1721        -0.022      12
  13  -539.31564    674.767        0.0591        -0.104      14
  14  -539.31377      674.7         0.114        -0.191      12
  15  -539.31746    673.762        0.0273        -0.025      12

VASP's OSZICAR for S14, on the final 4×3×2 k-mesh:
       N       E                     dE             d eps       ncg     rms          rms(c)
DAV:   1    -0.539393269189E+03   -0.53939E+03   -0.10248E+01 13710   0.240E+01    0.458E+00
DAV:   2    -0.539316993053E+03    0.76276E-01   -0.94391E-01 14980   0.944E+00    0.345E+00
DAV:   3    -0.539333238611E+03   -0.16246E-01   -0.25492E-01 15060   0.392E+00    0.241E+00
DAV:   4    -0.539338976056E+03   -0.57374E-02   -0.59265E-02 14580   0.240E+00    0.407E-01
DAV:   5    -0.539337007019E+03    0.19690E-02   -0.15284E-02 14120   0.135E+00    0.162E-01
DAV:   6    -0.539337465611E+03   -0.45859E-03   -0.40694E-03 15120   0.480E-01    0.188E-01
DAV:   7    -0.539337512487E+03   -0.46875E-04   -0.79331E-04 13980   0.234E-01    0.855E-02
DAV:   8    -0.539337503143E+03    0.93435E-05   -0.18944E-04 10050   0.135E-01    0.226E-02
DAV:   9    -0.539337514313E+03   -0.11169E-04   -0.59241E-05  7660   0.894E-02
   1 F= -.53933751E+03 E0= -.53933751E+03  d E =-.203367E-16

S15, as DFT relaxed it:
P1; a 6.048, b 10.411, c 11.847, α 114.3, β 101.2, γ 90.8
In 0.639 0.625 0.247
In 0.741 0.909 0.201
In 0.261 0.110 0.249
In 0.640 0.229 0.154
In 0.136 0.409 0.249
In 0.196 0.769 0.251
Ag 0.621 0.813 0.677
Ag 0.122 0.094 0.531
Ag 0.306 0.876 0.917
Ag 0.441 0.343 0.751
Ag 0.718 0.433 0.461
Ag 0.823 0.486 0.981
N 0.635 0.140 0.483
N 0.558 0.120 0.857
N 0.116 0.199 0.963
N 0.946 0.814 0.518
N 0.230 0.581 0.550
N 0.329 0.598 0.969
N 0.835 0.818 0.936
N 0.920 0.388 0.704
O 0.856 0.699 0.158
O 0.747 0.140 0.404
O 0.509 0.024 0.141
O 0.478 0.122 0.754
O 0.431 0.171 0.468
O 0.236 0.702 0.035
O 0.718 0.114 0.573
O 0.608 0.234 0.958
O 0.542 0.835 0.293
O 0.087 0.972 0.295
O 0.106 0.330 0.031
O 0.093 0.836 0.463
O 0.004 0.139 0.855
O 0.946 0.898 0.627
O 0.934 0.908 0.045
O 0.800 0.707 0.460
O 0.976 0.208 0.213
O 0.429 0.603 0.540
O 0.310 0.591 0.270
O 0.438 0.525 0.019
O 0.100 0.480 0.456
O 0.593 0.005 0.865
O 0.159 0.653 0.644
O 0.313 0.569 0.856
O 0.432 0.309 0.286
O 0.786 0.439 0.205
O 0.925 0.793 0.844
O 0.056 0.355 0.630
O 0.648 0.756 0.922
O 0.969 0.375 0.805
O 0.250 0.134 0.012
O 0.733 0.429 0.671
In has 5 or 6 O at 2.04–2.42 Å; Ag has 4 to 6 O at 2.25–2.64 Å; N has 3 O at 1.21–1.28 Å.

The relaxation of S15 on the coarser k-mesh, printed by the script:
step   energy/eV  volume/Å³  force/(eV/Å)  pressure/GPa  cycles
   1  -539.23748    675.713        0.3462         0.729      10
   2   -539.2514    664.357        0.3338         1.242      12
   3  -539.30605    664.786        0.4047         0.209      14
   4  -539.29864    665.537        0.1974        -0.553      15
   5  -539.31693    665.739        0.2694        -0.308      14
   6    -539.311    664.118        0.2919         0.231      14
   7  -539.32171    663.758        0.1582         0.083      13
   8   -539.3174    662.985        0.1363        -0.009      13
   9  -539.32803    665.462        0.1542        -0.203      13
  10  -539.32714    664.164        0.1029        -0.126      12
  11  -539.33255    663.297        0.0556         0.009      12
  12  -539.33173    663.396        0.1098        -0.112      12
  13  -539.33466    663.339        0.0322        -0.071      12

VASP's OSZICAR for S15, on the final 4×3×2 k-mesh:
       N       E                     dE             d eps       ncg     rms          rms(c)
DAV:   1    -0.539364129997E+03   -0.53936E+03   -0.98321E+00 13040   0.235E+01    0.436E+00
DAV:   2    -0.539327460747E+03    0.36669E-01   -0.11627E+00 14980   0.887E+00    0.348E+00
DAV:   3    -0.539342199850E+03   -0.14739E-01   -0.25422E-01 15120   0.377E+00    0.238E+00
DAV:   4    -0.539349288999E+03   -0.70891E-02   -0.64255E-02 14580   0.236E+00    0.447E-01
DAV:   5    -0.539346044215E+03    0.32448E-02   -0.16521E-02 14320   0.126E+00    0.220E-01
DAV:   6    -0.539346512723E+03   -0.46851E-03   -0.46718E-03 15120   0.486E-01    0.180E-01
DAV:   7    -0.539346580325E+03   -0.67602E-04   -0.86172E-04 14000   0.231E-01    0.104E-01
DAV:   8    -0.539346571119E+03    0.92058E-05   -0.17233E-04  9840   0.125E-01    0.165E-02
DAV:   9    -0.539346581170E+03   -0.10050E-04   -0.47099E-05  7300   0.812E-02
   1 F= -.53934658E+03 E0= -.53934658E+03  d E =-.283107E-12

S17, as DFT relaxed it:
P1; a 5.975, b 10.302, c 11.843, α 66.4, β 79.0, γ 89.6
In 0.717 0.621 0.738
In 0.758 0.281 0.854
In 0.320 0.152 0.738
In 0.729 0.949 0.807
In 0.218 0.861 0.705
In 0.236 0.470 0.791
Ag 0.671 0.759 0.317
Ag 0.953 0.298 0.578
Ag 0.310 0.006 0.082
Ag 0.148 0.513 0.279
Ag 0.776 0.980 0.517
Ag 0.744 0.451 0.066
N 0.524 0.424 0.486
N 0.596 0.744 0.085
N 0.117 0.743 0.024
N 0.015 0.682 0.494
N 0.317 0.951 0.407
N 0.258 0.343 0.088
N 0.834 0.090 0.091
N 0.812 0.273 0.340
O 0.889 0.466 0.870
O 0.556 0.295 0.556
O 0.559 0.108 0.859
O 0.640 0.857 0.095
O 0.336 0.452 0.458
O 0.370 0.373 0.975
O 0.687 0.514 0.450
O 0.558 0.629 0.177
O 0.580 0.434 0.733
O 0.106 0.310 0.746
O 0.133 0.852 0.921
O 0.119 0.623 0.581
O 0.091 0.623 0.028
O 0.096 0.706 0.383
O 0.982 0.108 0.992
O 0.815 0.721 0.523
O 0.044 0.055 0.709
O 0.491 0.885 0.430
O 0.375 0.672 0.752
O 0.354 0.376 0.158
O 0.182 0.962 0.501
O 0.594 0.748 0.976
O 0.267 0.003 0.303
O 0.065 0.284 0.123
O 0.497 0.994 0.688
O 0.872 0.796 0.740
O 0.861 0.012 0.195
O 0.968 0.238 0.403
O 0.657 0.160 0.073
O 0.804 0.403 0.272
O 0.127 0.761 0.122
O 0.672 0.182 0.345
In has 5 or 6 O at 2.04–2.47 Å; Ag has 5 to 8 O at 2.26–2.82 Å; N has 3 O at 1.22–1.30 Å.

The relaxation of S17 on the coarser k-mesh, printed by the script:
step   energy/eV  volume/Å³  force/(eV/Å)  pressure/GPa  cycles
   1  -539.28886    665.784        0.4138         0.713      10
   2  -539.29906    652.897         0.376         1.447      12
   3   -539.3657    655.018        0.2133          0.06      13
   4  -539.36072    660.201        0.2227        -0.678      12
   5  -539.38201    657.795        0.1871        -0.192      13
   6   -539.3779    656.747        0.1169        -0.118      14
   7  -539.38719    655.524        0.2106        -0.096      14
   8  -539.38621    654.186         0.127         -0.11      12
   9  -539.39254    655.604        0.0937        -0.163      12
  10  -539.39218    654.802        0.0825        -0.104      12
  11  -539.39621    654.393        0.0492        -0.108      14
  12  -539.38738    653.373        0.2776        -0.177      14
  13  -539.39758    654.052         0.047        -0.081      14
  14  -539.38383    651.988        0.1412        -0.072      14
  15  -539.39707    653.722        0.0683        -0.121      15
  16  -539.39754    653.669        0.0388        -0.131      13

VASP's OSZICAR for S17, on the final 4×3×2 k-mesh:
       N       E                     dE             d eps       ncg     rms          rms(c)
DAV:   1    -0.539466781031E+03   -0.53947E+03   -0.99044E+00 13530   0.234E+01    0.464E+00
DAV:   2    -0.539399055233E+03    0.67726E-01   -0.93371E-01 14980   0.850E+00    0.342E+00
DAV:   3    -0.539414379817E+03   -0.15325E-01   -0.25510E-01 14830   0.384E+00    0.222E+00
DAV:   4    -0.539419329751E+03   -0.49499E-02   -0.65140E-02 14610   0.239E+00    0.381E-01
DAV:   5    -0.539417746849E+03    0.15829E-02   -0.14459E-02 14300   0.117E+00    0.153E-01
DAV:   6    -0.539418126975E+03   -0.38013E-03   -0.35335E-03 15120   0.481E-01    0.183E-01
DAV:   7    -0.539418180989E+03   -0.54014E-04   -0.82826E-04 13120   0.218E-01    0.495E-02
DAV:   8    -0.539418188797E+03   -0.78074E-05   -0.19824E-04 10260   0.129E-01    0.104E-02
DAV:   9    -0.539418193544E+03   -0.47478E-05   -0.48969E-05  7390   0.826E-02
   1 F= -.53941819E+03 E0= -.53941819E+03  d E =-.239833E-13

S19, as DFT relaxed it:
P1; a 6.095, b 10.434, c 11.903, α 113.8, β 104.5, γ 91.4
In 0.639 0.613 0.247
In 0.740 0.903 0.210
In 0.281 0.113 0.273
In 0.653 0.226 0.173
In 0.151 0.405 0.260
In 0.198 0.763 0.260
Ag 0.675 0.864 0.659
Ag 0.569 0.531 0.788
Ag 0.322 0.886 0.899
Ag 0.242 0.139 0.642
Ag 0.764 0.440 0.465
Ag 0.824 0.476 0.997
N 0.629 0.134 0.520
N 0.574 0.131 0.875
N 0.139 0.206 0.964
N 0.014 0.826 0.514
N 0.287 0.605 0.564
N 0.300 0.616 0.976
N 0.860 0.844 0.941
N 0.968 0.396 0.715
O 0.850 0.692 0.168
O 0.425 0.164 0.484
O 0.515 0.031 0.165
O 0.542 0.247 0.875
O 0.681 0.118 0.620
O 0.165 0.681 0.035
O 0.761 0.123 0.454
O 0.704 0.119 0.970
O 0.543 0.822 0.292
O 0.087 0.958 0.285
O 0.104 0.326 0.038
O 0.183 0.831 0.473
O 0.028 0.145 0.853
O 0.999 0.928 0.612
O 0.033 0.930 0.011
O 0.862 0.719 0.461
O 0.996 0.214 0.242
O 0.485 0.626 0.557
O 0.319 0.582 0.271
O 0.424 0.539 0.012
O 0.148 0.500 0.472
O 0.467 0.019 0.779
O 0.222 0.681 0.656
O 0.304 0.629 0.875
O 0.455 0.312 0.303
O 0.790 0.430 0.203
O 0.834 0.773 0.825
O 0.108 0.357 0.652
O 0.701 0.826 0.988
O 0.992 0.390 0.818
O 0.297 0.150 0.012
O 0.792 0.443 0.667
In has 5 or 6 O at 2.03–2.41 Å; Ag has 2 to 7 O at 2.17–2.81 Å; N has 3 O at 1.22–1.30 Å.

The relaxation of S19 on the coarser k-mesh, printed by the script:
step   energy/eV  volume/Å³  force/(eV/Å)  pressure/GPa  cycles
   1  -539.22971    673.277        0.3668         0.664      10
   2  -539.24271    662.293        0.3819         1.328      12
   3  -539.29022    664.322        0.3769        -0.137      13
   4  -539.29753    665.871        0.1429        -0.469      13
   5    -539.308    665.671        0.0906        -0.093      14
   6  -539.30615    663.721        0.1546         0.104      12
   7  -539.31312     664.02        0.0796        -0.072      14
   8   -539.3129    663.966        0.1096        -0.205      12
   9  -539.31561     663.93        0.0526        -0.106      12
  10   -539.3159     663.38        0.1015        -0.019      11
  11  -539.31726    664.063        0.0338        -0.157      13

VASP's OSZICAR for S19, on the final 4×3×3 k-mesh:
       N       E                     dE             d eps       ncg     rms          rms(c)
DAV:   1    -0.539371878207E+03   -0.53937E+03   -0.10053E+01 18490   0.238E+01    0.458E+00
DAV:   2    -0.539310919844E+03    0.60958E-01   -0.94890E-01 20330   0.898E+00    0.351E+00
DAV:   3    -0.539325838252E+03   -0.14918E-01   -0.25013E-01 20230   0.402E+00    0.230E+00
DAV:   4    -0.539331273718E+03   -0.54355E-02   -0.62608E-02 19770   0.239E+00    0.378E-01
DAV:   5    -0.539329426167E+03    0.18476E-02   -0.14582E-02 19470   0.123E+00    0.183E-01
DAV:   6    -0.539329829342E+03   -0.40317E-03   -0.38497E-03 20520   0.469E-01    0.169E-01
DAV:   7    -0.539329888302E+03   -0.58960E-04   -0.82049E-04 18690   0.239E-01    0.781E-02
DAV:   8    -0.539329887324E+03    0.97809E-06   -0.18264E-04 13360   0.126E-01    0.247E-02
DAV:   9    -0.539329898022E+03   -0.10699E-04   -0.54628E-05 10120   0.898E-02
   1 F= -.53932990E+03 E0= -.53932990E+03  d E =-.176458E-17

S25, as DFT relaxed it:
P1; a 6.033, b 10.451, c 11.608, α 113.0, β 103.0, γ 90.1
In 0.633 0.609 0.234
In 0.740 0.908 0.209
In 0.271 0.111 0.271
In 0.638 0.223 0.156
In 0.142 0.397 0.246
In 0.199 0.765 0.257
Ag 0.614 0.828 0.671
Ag 0.147 0.089 0.569
Ag 0.299 0.895 0.924
Ag 0.447 0.366 0.742
Ag 0.743 0.434 0.462
Ag 0.838 0.506 0.979
N 0.646 0.141 0.516
N 0.504 0.120 0.844
N 0.089 0.201 0.962
N 0.957 0.800 0.506
N 0.253 0.584 0.549
N 0.324 0.611 0.964
N 0.825 0.834 0.938
N 0.936 0.400 0.710
O 0.855 0.700 0.158
O 0.757 0.113 0.432
O 0.500 0.026 0.149
O 0.444 0.032 0.729
O 0.437 0.169 0.488
O 0.233 0.709 0.036
O 0.731 0.148 0.625
O 0.477 0.244 0.873
O 0.545 0.822 0.295
O 0.089 0.967 0.307
O 0.921 0.267 0.964
O 0.129 0.809 0.464
O 0.094 0.087 0.875
O 0.931 0.898 0.605
O 0.927 0.918 0.050
O 0.816 0.693 0.452
O 0.982 0.205 0.222
O 0.452 0.606 0.541
O 0.302 0.573 0.251
O 0.438 0.532 0.009
O 0.124 0.479 0.457
O 0.589 0.076 0.931
O 0.179 0.658 0.641
O 0.301 0.592 0.850
O 0.449 0.303 0.301
O 0.782 0.426 0.194
O 0.912 0.813 0.845
O 0.054 0.359 0.628
O 0.637 0.771 0.921
O 0.000 0.388 0.815
O 0.264 0.256 0.060
O 0.751 0.449 0.682
In has 5 or 6 O at 2.04–2.47 Å; Ag has 4 to 8 O at 2.24–2.79 Å; N has 3 O at 1.22–1.30 Å.

The relaxation of S25 on the coarser k-mesh, printed by the script:
step   energy/eV  volume/Å³  force/(eV/Å)  pressure/GPa  cycles
   1   -539.2611     667.41        0.3392         0.713      10
   2  -539.27386    657.072        0.3509         1.341      12
   3  -539.32582    656.649        0.3045         -0.13      14
   4  -539.31758    658.108        0.2236        -0.666      14
   5  -539.33965     657.32        0.1628        -0.084      14
   6  -539.33528    656.967        0.2332          -0.1      14
   7  -539.34869     656.34        0.2331        -0.117      14
   8  -539.34189    655.416        0.2852        -0.049      13
   9  -539.35205     656.45        0.0763         -0.04      14
  10  -539.35305    655.669        0.1284        -0.131      12
  11  -539.35746    655.394         0.082        -0.113      12
  12  -539.35665    655.376        0.2055        -0.165      12
  13  -539.35789    654.151        0.0847        -0.052      12
  14  -539.35837    654.421        0.0793        -0.051      12
  15  -539.35962    654.392        0.1131         -0.12      13
  16  -539.35959    654.125        0.0833        -0.106      13
  17  -539.36003    653.666        0.0628         -0.12      13
  18   -539.3597    652.949        0.1068        -0.124      13
  19  -539.36024    653.269        0.0251        -0.022      14

VASP's OSZICAR for S25, on the final 4×3×3 k-mesh:
       N       E                     dE             d eps       ncg     rms          rms(c)
DAV:   1    -0.539414089399E+03   -0.53941E+03   -0.98888E+00 18480   0.235E+01    0.454E+00
DAV:   2    -0.539354008580E+03    0.60081E-01   -0.93920E-01 20330   0.864E+00    0.344E+00
DAV:   3    -0.539368765443E+03   -0.14757E-01   -0.24494E-01 20290   0.386E+00    0.226E+00
DAV:   4    -0.539373653679E+03   -0.48882E-02   -0.58220E-02 19770   0.223E+00    0.357E-01
DAV:   5    -0.539372259369E+03    0.13943E-02   -0.13444E-02 19590   0.112E+00    0.150E-01
DAV:   6    -0.539372614681E+03   -0.35531E-03   -0.32831E-03 20520   0.452E-01    0.166E-01
DAV:   7    -0.539372674299E+03   -0.59618E-04   -0.75081E-04 18240   0.211E-01    0.576E-02
DAV:   8    -0.539372677568E+03   -0.32692E-05   -0.16217E-04 13050   0.121E-01    0.116E-02
DAV:   9    -0.539372684414E+03   -0.68467E-05   -0.42380E-05  9750   0.761E-02
   1 F= -.53937268E+03 E0= -.53937268E+03  d E =-.112788E-75

S30, as DFT relaxed it:
P1; a 6.820, b 8.840, c 11.281, α 95.6, β 92.4, γ 100.6
In 0.502 0.685 0.489
In 0.176 0.386 0.382
In 0.337 0.011 0.363
In 0.002 0.682 0.502
In 0.674 0.383 0.384
In 0.840 0.012 0.369
Ag 0.281 0.530 0.743
Ag 0.512 0.670 0.189
Ag 0.361 0.147 0.913
Ag 0.714 0.526 0.737
Ag 0.960 0.651 0.187
Ag 0.914 0.146 0.891
N 0.985 0.844 0.771
N 0.208 0.467 0.002
N 0.241 0.942 0.097
N 0.365 0.207 0.603
N 0.523 0.890 0.748
N 0.683 0.447 0.990
N 0.751 0.961 0.092
N 0.890 0.226 0.605
O 0.134 0.423 0.094
O 0.122 0.154 0.344
O 0.315 0.249 0.703
O 0.050 0.866 0.407
O 0.083 0.974 0.762
O 0.362 0.068 0.568
O 0.338 0.587 0.002
O 0.150 0.388 0.901
O 0.327 0.080 0.107
O 0.151 0.873 0.006
O 0.450 0.499 0.334
O 0.407 0.799 0.800
O 0.419 0.310 0.532
O 0.233 0.570 0.537
O 0.249 0.866 0.190
O 0.021 0.727 0.703
O 0.620 0.391 0.080
O 0.622 0.152 0.340
O 0.881 0.279 0.710
O 0.552 0.862 0.388
O 0.572 0.030 0.785
O 0.871 0.085 0.575
O 0.808 0.570 0.994
O 0.617 0.377 0.887
O 0.859 0.088 0.083
O 0.612 0.898 0.023
O 0.949 0.503 0.340
O 0.854 0.820 0.842
O 0.919 0.320 0.526
O 0.721 0.567 0.536
O 0.792 0.889 0.184
O 0.602 0.843 0.653
In has 4 to 6 O at 2.02–2.34 Å; Ag has 5 or 6 O at 2.27–2.79 Å; N has 3 O at 1.21–1.32 Å.

The relaxation of S30 on the coarser k-mesh, printed by the script:
step   energy/eV  volume/Å³  force/(eV/Å)  pressure/GPa  cycles
   1  -539.11341    668.581        0.3229          0.68      10
   2  -539.07742    655.291        0.3142         1.734      12
   3  -539.15625    666.458        0.1441         0.186      12
   4  -539.14866    664.534        0.3077         -0.55      14
   5  -539.16904     665.67        0.1315        -0.241      15
   6  -539.17429    664.181        0.3335        -0.273      13
   7   -539.1714    665.612        0.2661        -0.183      14
   8  -539.17754    664.674        0.2918        -0.026      14
   9    -539.181    664.883        0.1737        -0.133      13
  10  -539.17487    665.091        0.2122        -0.235      14
  11  -539.18753    664.942        0.1322        -0.065      14
  12  -539.18849    664.628        0.1045        -0.135      12
  13  -539.19042    664.459        0.1089        -0.054      13
  14  -539.18718     664.54        0.2181        -0.136      12
  15  -539.18903    664.832        0.0939        -0.129      12
  16  -539.19058    664.351         0.076        -0.091      13
  17  -539.19059    664.627        0.1665        -0.165      13
  18  -539.19001    664.347        0.1931        -0.059      12
  19  -539.19231    664.183        0.0535        -0.074      13
  20  -539.19173    664.249        0.0739        -0.116      13
  21  -539.19291    664.104        0.0183        -0.075      13

VASP's OSZICAR for S30, on the final 4×3×2 k-mesh:
       N       E                     dE             d eps       ncg     rms          rms(c)
DAV:   1    -0.539267325932E+03   -0.53927E+03   -0.99001E+00 13820   0.233E+01    0.429E+00
DAV:   2    -0.539205423827E+03    0.61902E-01   -0.92289E-01 15020   0.927E+00    0.368E+00
DAV:   3    -0.539218005662E+03   -0.12582E-01   -0.21763E-01 15120   0.352E+00    0.289E+00
DAV:   4    -0.539224210685E+03   -0.62050E-02   -0.51445E-02 14700   0.268E+00    0.560E-01
DAV:   5    -0.539220408109E+03    0.38026E-02   -0.19627E-02 14720   0.147E+00    0.322E-01
DAV:   6    -0.539220992079E+03   -0.58397E-03   -0.54218E-03 15120   0.501E-01    0.117E-01
DAV:   7    -0.539221018809E+03   -0.26731E-04   -0.85904E-04 13410   0.260E-01    0.526E-02
DAV:   8    -0.539221013892E+03    0.49174E-05   -0.25684E-04 11810   0.137E-01    0.259E-02
DAV:   9    -0.539221019409E+03   -0.55170E-05   -0.74823E-05  8200   0.985E-02
   1 F= -.53922102E+03 E0= -.53922102E+03  d E =-.164019E-60
